# Thermal expansion and heat capacity: Na5SbO, polymorph S8

The nominal charges in Na5SbO are Na +1, Sb -3 and O -2.

Thermal expansion and heat capacity of polymorph S8, from harmonic phonons in the learned potential
| At 300 K | Value | Error bar | The bar covers |
| --- | --- | --- | --- |
| Volume expansion, first order (10⁻⁶/K) | 93.3 | ±20.7 | supercell, mesh and strain; the two theories |
| Volume expansion, quasi-harmonic over volume (10⁻⁶/K) | 113.9 | ±23.2 | the two theories; the fit's range |
| Grüneisen parameter, αBV/Cv | 1.28 | ±0.28 | supercell, mesh and strain; the two theories |
| Cp (J/(K mol of atoms)) | 24.11 | ±0.38 | supercell, mesh and strain; the expansion's bar |
| Vibrational entropy (J/(K mol of atoms)) | 33.95 | ±0.05 | supercell, mesh and strain |
| Static bulk modulus (GPa) | 24.6 | ±0.1 | supercell, mesh and strain |
| Bulk modulus, quasi-harmonic over volume (GPa) | 20.4 | ±1.2 | the fit's range |
| Cp (J/(g K)) | 0.668 | ±0.011 | supercell, mesh and strain; the expansion's bar |
| Debye temperature of the hot limit, from the mean square frequency (K) | 362 | not calculated | nothing |

Linear expansion of S8 at 300 K, to first order (10⁻⁶/K)
| Run | Along a | Along b | Along c | Least principal value | Middle | Greatest |
| --- | --- | --- | --- | --- | --- | --- |
| Main | 21.9 | 50.4 | 24.5 | 16.5 | 26.4 | 50.4 |
| Repeated with other settings | 20.9 | 48.3 | 23.8 | 18.5 | 24.4 | 48.3 |

Against temperature
| T (K) | Volume expansion, first order (10⁻⁶/K) | Volume expansion, quasi-harmonic over volume (10⁻⁶/K) | Cp, first order (J/(g K)) | Bulk modulus, quasi-harmonic over volume (GPa) |
| --- | --- | --- | --- | --- |
| 100 | 68.1 | 74.0 | 0.432 | 23.1 |
| 200 | 87.8 | 100.3 | 0.609 | 21.8 |
| 300 | 93.3 | 113.9 | 0.668 | 20.4 |
| 400 | 95.5 | 125.7 | 0.697 | 18.9 |
| 600 | 97.1 | none | 0.729 | none |

Sources of the error bar on the first-order volume expansion of S8, added in quadrature
| Source | Arithmetic | Change (10⁻⁶/K) |
| --- | --- | --- |
| supercell, mesh and strain | 91.17 − 93.31 | −2.14 |
| the two theories | 113.92 − 93.31 | 20.61 |

Limits and warnings
No bar covers anharmonicity beyond the quasi-harmonic level or the functional's error.
In S8 46% of the rms force at 600 K isn't harmonic, so its values at that temperature and above are rough.
No separate long-range electric term is added to the phonons, so the splitting of longitudinal from transverse optical modes is missing at Γ and rough near it.
Values above room temperature assume that the phase survives.

Wall time and hardware
The relaxation and the phonons at rest, under strain and at each volume, with their tests, in the learned potential, for S8 (28 atoms in the cell): 14 s on one H100 and 20 CPU cores, both shared with up to five other calculations.


The route over volume fits a parabola to the phonons' free energy and entropy. On the same volumes, other polynomials give:
| T (K) | Fit | Volume expansion (10⁻⁶/K) | Bulk modulus (GPa) |
| --- | --- | --- | --- |
| 300 | Parabola, as above | 113.9 | 20.4 |
| 300 | Cubic | 127.3 | 18.5 |
| 300 | Quartic | 140.4 | 16.6 |
So these quasi-harmonic values hang on the fit's order, which no bar covers. The higher orders also follow the noise more, so they
  don't replace the parabola's.